# A search for the first reaction for S2: LiAgH2O2

Its self-consistent runs, the preliminary ones and those for corrections included. Energies and band edges depend on the cutoff and k-points, and different programs and functionals share no zero
| Program | Functional | Cutoff (eV) | Cell | Å³/atom | k-points | Energy (eV) | Pressure (GPa) | Largest force (eV/Å) |
| --- | --- | --- | --- | --- | --- | --- | --- | --- |
| VASP | r2scan+rvv10 (spin) | 500 | Li2Ag6O4 | 13.992 | 11 | −151.79328 |  | 0.0220 |
| VASP | r2scan+rvv10 | 600 | Li2Ag6O4 | 13.741 | 8 | −151.91160 | 0.011 | 0.0029 |
| VASP | r2scan+rvv10 | 600 | Li2Ag6O4 | 13.741 | 30 | −151.91803 | −0.117 | 0.0123 |
| VASP | r2scan+rvv10 (spin) | 500 | Li2H6O4 | 7.733 | 30 | −68.22255 |  | 0.1504 |
| VASP | r2scan+rvv10 | 600 | Li2H6O4 | 7.329 | 22 | −68.28699 | 0.141 | 0.0327 |
| VASP | r2scan+rvv10 | 600 | Li2H6O4 | 7.329 | 132 | −68.28717 | −0.050 | 0.0341 |
| VASP | r2scan+rvv10 | 600 | C1O2 | 650.000 | 1 | −25.19194 | −0.000 | 0.0065 |
| VASP | r2scan+rvv10 | 600 | C1O2 | 650.000 | 1 | −25.19194 | −0.000 | 0.0066 |
| VASP | r2scan+rvv10 (spin) | 500 | C4O8 | 17.268 | 4 | −101.83379 |  | 0.3835 |
| VASP | r2scan+rvv10 | 600 | C4O8 | 13.412 | 4 | −102.13508 | −0.073 | 0.0234 |
| VASP | r2scan+rvv10 | 600 | C4O8 | 13.446 | 4 | −102.13466 | −0.009 | 0.0006 |
| VASP | r2scan+rvv10 | 600 | C4O8 | 13.446 | 15 | −102.13500 | −0.185 | 0.0004 |
| VASP | r2scan+rvv10 (spin) | 500 | C4O8 | 14.733 | 6 | −102.00402 |  | 0.3249 |
| VASP | r2scan+rvv10 | 600 | C4O8 | 13.441 | 4 | −102.13432 | −0.039 | 0.0099 |
| VASP | r2scan+rvv10 | 600 | C4O8 | 13.441 | 15 | −102.13514 | −0.208 | 0.0097 |
| VASP | r2scan+rvv10 (spin) | 500 | C2O4 | 14.759 | 18 | −50.96311 |  | 0.3321 |
| VASP | r2scan+rvv10 | 600 | C2O4 | 13.429 | 15 | −51.01568 | −0.078 | 0.0307 |
| VASP | r2scan+rvv10 | 600 | C2O4 | 13.429 | 60 | −51.01582 | −0.232 | 0.0301 |
| VASP | r2scan+rvv10 (spin) | 500 | Ag4O4 | 13.552 | 18 | −99.57934 |  | 0.1103 |
| VASP | r2scan+rvv10 | 600 | Ag4O4 | 13.213 | 18 | −99.66034 | 0.028 | 0.0141 |
| VASP | r2scan+rvv10 | 600 | Ag4O4 | 13.213 | 82 | −99.67556 | 0.003 | 0.0161 |
| VASP | r2scan+rvv10 | 600 | Ag4O4 | 13.213 | 56 | −99.67621 | −0.004 | 0.0181 |
| VASP | r2scan+rvv10 (spin) | 500 | Ag6O2 | 15.246 | 13 | −125.16731 |  | 0.0691 |
| VASP | r2scan+rvv10 | 600 | Ag6O2 | 14.980 | 14 | −125.28953 | 0.043 | 0.0088 |
| VASP | r2scan+rvv10 (spin) | 500 | Ag6O2 | 14.980 | 37 | −125.18265 |  | 0.0226 |
| VASP | r2scan+rvv10 | 500 | Ag6O2 | 14.980 | 37 | −125.18265 |  | 0.0228 |
| VASP | r2scan+rvv10 | 600 | Ag6O2 | 14.980 | 65 | −125.28565 | 0.066 | 0.0145 |
| VASP | r2scan+rvv10 (spin) | 500 | H24O12 | 7.553 | 6 | −189.25167 |  | 0.1471 |
| VASP | r2scan+rvv10 | 600 | H24O12 | 7.623 | 6 | −189.36414 | 0.038 | 0.0126 |
| VASP | r2scan+rvv10 | 600 | H24O12 | 7.623 | 16 | −189.36394 | −0.233 | 0.0126 |
| VASP | r2scan+rvv10 (spin) | 500 | Li4C2O6 | 9.665 | 15 | −95.10647 |  | 0.1235 |
| VASP | r2scan+rvv10 | 600 | Li4C2O6 | 9.506 | 9 | −95.16043 | −0.010 | 0.0059 |
| VASP | r2scan+rvv10 | 600 | Li4C2O6 | 9.506 | 55 | −95.15992 | −0.151 | 0.0057 |
| VASP | r2scan+rvv10 | 600 | O1H2 | 650.000 | 1 | −15.06426 | −0.002 | 0.0012 |
| VASP | r2scan+rvv10 | 600 | O1H2 | 650.000 | 1 | −15.06427 | −0.002 | 0.0012 |
